# Charges and bonding: Sc5Sb2H21, polymorph S19

Calculated with VASP (r²SCAN+rVV10 and r²SCAN).

The nominal charges in Sc5Sb2H21 are Sc +3, Sb +3 and H -1.

Charges and bonding of Sc5Sb2H21 in polymorph S19
Structure: S19 (P1), 56 atoms
Method: Bader basins of the density in r²SCAN with rVV10, by critic2

Bader charges (e) and basin volumes (Å³), as each element's mean (± is the change with lighter settings, and at least 0.01)
Sc: +1.72 ± 0.01, nominal charge +3, volume 10.6, sites from +1.67 to +1.77
Sb: -0.59 ± 0.01, nominal charge +3, volume 36.6, sites from -1.06 to -0.12
H: -0.35 ± 0.01, nominal charge -1, volume 10.2, sites from -0.66 to +0.01
Nominal charges are assumed with the formula, for every polymorph alike, and need not be this structure's oxidation states

Hirshfeld charges (e), as each element's mean
Sc +0.30, Sb +0.08, H -0.08

Least density on the line between neighbours (e/Å³), as a mean, with their mean distance and the ELF there
H–H: 1.83 at 0.75 Å, ELF 1.00
Sb–H: 0.69 at 1.77 Å, ELF 0.63
Sc–H: 0.29 at 2.04 Å, ELF 0.18
Sb–Sb: 0.21 at 3.25 Å, ELF 0.47
Sc–Sb: 0.17 at 3.08 Å, ELF 0.20

Range of the smooth density's electrostatic energy at the nuclei, among each element's sites (eV; not core levels: no exchange, correlation or one-centre terms)
Sc 0.76, Sb 0.18, H 3.44

Wall time and hardware
Rough PBE steps, only to start the orbitals (for the charges), in VASP at 600 eV, 56 atoms of S19 (P1), 32 k-points, 158 bands: 711 s on 16 CPU cores (AMD EPYC)
r²SCAN+rVV10, self-consistent (for the charges), in VASP at 600 eV, 56 atoms of S19 (P1), 32 k-points, 158 bands: 1373 s on 16 CPU cores (AMD EPYC)
r²SCAN+rVV10, ELF of converged orbitals (for the charges), in VASP at 600 eV, 56 atoms of S19 (P1), 32 k-points, 160 bands: 16 s on 16 CPU cores (AMD EPYC)
Rough PBE steps, only to start the orbitals (for the charges' error bars), in VASP at 500 eV, 56 atoms of S19 (P1), 20 k-points, 157 bands: 408 s on 16 CPU cores (AMD EPYC)
r²SCAN, self-consistent (for the charges' error bars), in VASP at 500 eV, 56 atoms of S19 (P1), 20 k-points, 157 bands: 310 s on 16 CPU cores (AMD EPYC)
Bader basins in critic2, 56 atoms of S19 (P1), grid 90×96×256: 6.5 s with 16 CPU threads (AMD EPYC)
Hirshfeld charges in critic2, 56 atoms of S19 (P1), grid 90×96×256: 12.4 s with 16 CPU threads (AMD EPYC)
